# A swap for S2: MgCu2Se3O8

Its self-consistent runs, the preliminary ones and those for corrections included. Energies and band edges depend on the cutoff and k-points, and different programs and functionals share no zero. A gap that is reported also takes in k-points off these meshes
| Program | Functional | Cutoff (eV) | Cell | Å³/atom | k-points | Energy (eV) | Band edges on its mesh (eV) | Pressure (GPa) | Largest force (eV/Å) |
| --- | --- | --- | --- | --- | --- | --- | --- | --- | --- |
| Our DFT code | r2scan+rvv10 | 500 | Cu8Mg4Se12O32 | 13.459 | 8 | −144627.65893 | 7.7799 9.7761 | −0.298 | 0.1853 |
| Our DFT code | r2scan+rvv10 | 500 | Cu8Mg4Se12O32 | 13.484 | 8 | −144627.66750 | 7.7533 9.7841 | −0.004 | 0.0065 |
| Our DFT code | r2scan+rvv10 | 500 | Cu8Mg4Se12O32 | 13.484 | 31 | −144627.66758 | 7.7612 9.7679 | −0.004 | 0.0065 |
| Our DFT code | r2scan+rvv10 | 500 | Mg8Cu16Se24O64 | 13.484 | 3 | −289254.17733 | 8.1316 9.6766 | 0.191 | 0.0180 |
| Our DFT code | r2scan+rvv10 (spin) | 500 | Mg8Cu16Se24O64 | 13.484 | 3 | −289254.17733 | 8.1316 9.6766 | 0.191 | 0.0180 |
| Our DFT code | r2scan+rvv10 | 500 | Mg8Cu16Se24O64 | 13.484 | 3 | −289253.86426 | 8.1503 9.6116 | 0.479 | 0.0184 |
| Our DFT code | r2scan+rvv10 (spin) | 500 | Mg8Cu16Se24O64 | 13.484 | 3 | −289253.86426 | 8.1503 9.6116 | 0.479 | 0.0184 |
| Our DFT code | r2scan+rvv10 | 500 | Cu16Mg8Se24O64 | 13.484 | 3 | −289253.56011 | 7.8822 9.2200 | 0.264 | 0.0112 |
| Our DFT code | r2scan+rvv10 (spin) | 500 | Cu16Mg8Se24O64 | 13.484 | 3 | −289253.56011 | 7.8822 9.2200 | 0.264 | 0.0112 |
| Our DFT code | r2scan+rvv10 | 500 | Cu8Mg4Se12O32 | 13.484 | 13 | −144627.66753 | 7.7553 9.7700 | −0.004 | 0.0065 |
| Our DFT code | r2scan+rvv10 | 500 | Cu8Mg4Se12O32 | 13.484 | 8 | −144627.66750 | 7.7533 9.7841 |  |  |
| Our DFT code | r2scan+rvv10 | 500 | Cu8Mg4Se12O32 | 13.484 | 6 | −144627.66778 | 7.7533 9.7841 | −0.004 | 0.0064 |
| Our DFT code | r2scan+rvv10 | 500 | Mg8Cu16Se24O64 | 13.484 | 7 | −289254.17724 | 8.1306 9.6653 | 0.191 | 0.0178 |
| Our DFT code | r2scan+rvv10 | 500 | Cu16Mg8Se24O64 | 13.484 | 3 | −289255.33523 | 7.7515 9.7846 | −0.006 | 0.0152 |
